# Phonons of NiCl2 in DFT: Mn2Zn3Cu2Ni2Cl18

Calculated with VASP (r²SCAN+rVV10) and phonopy.

## The displacements

| Run | Atom | Displacement (Å) | Energy above the undisplaced cell (meV) | Restoring force over displacement (eV/Å²) | Electronic steps |
| --- | --- | --- | --- | --- | --- |
| 1 | Cl 1 | 0.0067 −0.0116 −0.0148 | 1.16 | 6.082 | 24 |
| 2 | Ni 37 | 0.0067 −0.0116 −0.0148 | 1.52 | 7.551 | 23 |
| 3 | Cl 1 | −0.0067 0.0116 0.0148 | 1.28 | 6.298 | 24 |
| 4 | Ni 37 | −0.0067 0.0116 0.0148 | 1.51 | 7.556 | 21 |

## The run that the report quotes

```
DAV:  15    -0.489807357110E+03    0.19464E-03   -0.93369E-03 20152   0.113E+00    0.265E-01
DAV:  16    -0.489807068448E+03    0.28866E-03   -0.21507E-03 22016   0.553E-01    0.112E-01
DAV:  17    -0.489807033181E+03    0.35266E-04   -0.71436E-04 20968   0.253E-01    0.576E-02
DAV:  18    -0.489806955189E+03    0.77992E-04   -0.14772E-04 19792   0.160E-01    0.296E-02
DAV:  19    -0.489806921067E+03    0.34122E-04   -0.32514E-05 16624   0.901E-02    0.198E-02
DAV:  20    -0.489806927738E+03   -0.66702E-05   -0.30866E-05 16592   0.883E-02    0.112E-02
DAV:  21    -0.489806926530E+03    0.12077E-05   -0.67195E-06 10528   0.433E-02
   1 F= -.48980693E+03 E0= -.48980693E+03  d E =-.246356E-96  mag=    36.0002
```

```
  FREE ENERGIE OF THE ION-ELECTRON SYSTEM (eV)
  ---------------------------------------------------
  free  energy   TOTEN  =      -489.80692653 eV

  energy  without entropy=     -489.80692653  energy(sigma->0) =     -489.80692653
 POSITION                                       TOTAL-FORCE (eV/Angst)
 -----------------------------------------------------------------------------------
     -3.44967     -7.96668     -7.03170        -0.000420     -0.000022     -0.004676
      0.00000     -7.96668     -7.03170         0.000177     -0.000044     -0.004281
      3.44968     -7.96668     -7.03170         0.000373     -0.000103     -0.004897
     -5.17451     -4.97918     -7.03170        -0.000072     -0.000171     -0.004877
     -1.72484     -4.97918     -7.03170         0.000045     -0.000145     -0.004270
      1.72484     -4.97918     -7.03170         0.000113     -0.000432     -0.004217
     -6.89935     -1.99167     -7.03170         0.000570     -0.000515     -0.004010
     -3.44967     -1.99167     -7.03170        -0.000106     -0.000223     -0.004389
      0.00000     -1.99167     -7.03170        -0.000147      0.000114     -0.004488
     -3.44967     -7.96668     -1.31927        -0.015662      0.000589      0.016997
      0.00000     -7.96668     -1.31927         0.001368     -0.000345     -0.003592
      3.44968     -7.96668     -1.31927        -0.002880      0.006236      0.003857
     -5.17451     -4.97918     -1.31927        -0.000465     -0.001672     -0.002494
     -1.72484     -4.97918     -1.31927        -0.001227     -0.000791     -0.002769
      1.72484     -4.97918     -1.31927         0.001640     -0.002207     -0.003287
     -6.89935     -1.99167     -1.31927         0.002027     -0.000632     -0.003356
     -3.44967     -1.99167     -1.31927        -0.000568      0.000700     -0.002949
      0.00000     -1.99167     -1.31927        -0.004242      0.030696      0.029260
     -5.17452     -6.97085    -10.10559        -0.004150      0.035516      0.040650
     -1.72484     -6.97085    -10.10559        -0.000716      0.000518      0.005588
      1.72483     -6.97085    -10.10559         0.002044     -0.000929      0.005286
     -6.89935     -3.98334    -10.10559         0.001692     -0.002272      0.005426
     -3.44968     -3.98334    -10.10559        -0.001142     -0.000942      0.005717
     -0.00000     -3.98334    -10.10559        -0.000585     -0.001709      0.006055
     -8.62419     -0.99583    -10.10559        -0.002866      0.006650      0.012375
     -5.17451     -0.99583    -10.10559         0.001417     -0.000207      0.004869
     -1.72484     -0.99583    -10.10559        -0.016425      0.000139      0.025843
     -5.17452     -6.97085     -4.39316        -0.000190     -0.000205      0.004017
     -1.72484     -6.97085     -4.39316         0.000116     -0.000098      0.004038
      1.72483     -6.97085     -4.39316         0.000228     -0.000488      0.004425
     -6.89935     -3.98334     -4.39316         0.000295     -0.000143      0.004225
     -3.44968     -3.98334     -4.39316        -0.000294      0.000023      0.004205
     -0.00000     -3.98334     -4.39316         0.000079     -0.000539      0.003588
     -8.62419     -0.99583     -4.39316        -0.000055      0.000083      0.003429
     -5.17451     -0.99583     -4.39316         0.000209     -0.000401      0.004115
     -1.72484     -0.99583     -4.39316        -0.000085      0.000266      0.003646
      5.16780     -8.95089    -11.41004         0.055294     -0.092357     -0.106417
     -6.89935      0.00000      0.00000        -0.006959     -0.000247     -0.003072
     -3.44968      0.00000      0.00000        -0.007074     -0.000370     -0.003164
      3.44967     -5.97501      0.00000        -0.010413      0.010266     -0.006238
     -3.44968     -5.97501      0.00000         0.010622      0.001986     -0.009360
     -0.00000     -5.97501      0.00000        -0.001053      0.001807     -0.001733
      1.72484     -2.98751      0.00000        -0.010349      0.010105     -0.006415
     -5.17451     -2.98751      0.00000        -0.001125      0.001672     -0.001805
     -1.72484     -2.98751      0.00000         0.010545      0.001968     -0.009279
      0.00000      0.00000     -5.71243         0.000567     -0.001069      0.001669
     -6.89935      0.00000     -5.71243        -0.000151     -0.000702      0.000920
     -3.44968      0.00000     -5.71243        -0.000182     -0.000759      0.000808
      3.44967     -5.97501     -5.71243        -0.000096      0.000223      0.000948
     -3.44968     -5.97501     -5.71243         0.000676     -0.000111      0.000880
     -0.00000     -5.97501     -5.71243        -0.000420      0.000449      0.000591
      1.72484     -2.98751     -5.71243        -0.000159      0.000390      0.000946
     -5.17451     -2.98751     -5.71243        -0.000443      0.000535      0.000568
     -1.72484     -2.98751     -5.71243         0.000625     -0.000085      0.001092
 -----------------------------------------------------------------------------------
    total drift:                               -0.001381      0.007427     -0.006747
```

## Frequencies at the wave vectors that the supercell holds, in THz

(0.000, 0.000, 0.500): 0.75 0.75 1.68 5.22 5.22 6.92 6.92 7.85 8.87

(0.000, −0.333, 0.000): 2.73 3.25 4.99 5.40 6.60 7.07 7.26 7.86 8.57

(0.000, 0.333, 0.500): 2.74 3.29 4.83 5.47 6.76 6.99 7.22 7.85 8.41

(0.333, 0.333, 0.000): 3.77 5.23 5.23 6.23 6.23 6.83 7.82 7.85 7.85

(−0.333, −0.333, 0.500): 3.88 5.22 5.22 5.99 5.99 6.92 7.71 8.04 8.04

Further known sources of error: the phonons' missing dipole–dipole term.
